# Powder patterns and thermal motion: CaAlSClO, polymorph S1

DFT here is VASP in r²SCAN+rVV10.

The nominal charges in CaAlSClO are Ca +2, Al +3, S -2, Cl -1 and O -2.

Conventional cell of polymorph S1 at 300 K, from DFT's static cell and the learned potential's expansion by zero-point and thermal motion together
| Space group | a (Å) | b | c | α (°) | β | γ |
| --- | --- | --- | --- | --- | --- | --- |
| C2 | 14.083 | 5.492 | 11.794 | 90.0 | 96.0 | 90.0 |

Its highest X-ray peaks from 2θ = 3.1° to 70°, simulated for a wavelength of 1.5406 Å and lines 0.12° wide, each given by the reflection that adds the most at its top, and how far the learned potential's own cell would shift that
| h k l | d (Å) | 2θ (°) | Peak's height (highest = 100) | Shift in 2θ (°) |
| --- | --- | --- | --- | --- |
| 0 0 1 | 11.730 | 7.53 | 76 | −0.01 |
| 2 0 −2 | 4.746 | 18.68 | 64 | 0.01 |
| 4 0 1 | 3.264 | 27.30 | 100 | −0.13 |
| 2 0 −4 | 2.811 | 31.81 | 42 | 0.02 |
| 0 2 0 | 2.746 | 32.58 | 64 | 0.01 |
| 2 2 −4 | 1.964 | 46.18 | 38 | 0.03 |

Mean square displacements in S1 at 300 K, in the learned potential (Å²)
| O | Al | S | Cl | Ca |
| --- | --- | --- | --- | --- |
| 0.0099 | 0.0080 | 0.0113 | 0.0289 | 0.0118 |

Limits and warnings
Texture, absorption, anomalous scattering and diffuse scattering are left out.
For Cl in S1 40% of the rms force isn't harmonic at 600 K, so that element's motion is rough from there.
No separate long-range electric term is added to the phonons, so the splitting of longitudinal from transverse optical modes is missing at Γ and rough near it.
